# Powder patterns and thermal motion: NaB4SbF16, polymorph S173

DFT here is VASP in r²SCAN+rVV10.

The nominal charges in NaB4SbF16 are Na +1, B +3, Sb +3 and F -1.

Conventional cell of polymorph S173 at 300 K, from DFT's static cell and the learned potential's expansion by zero-point and thermal motion together
| Space group | a (Å) | b | c | α (°) | β | γ |
| --- | --- | --- | --- | --- | --- | --- |
| P2_1 | 8.032 | 6.843 | 11.333 | 90.0 | 111.5 | 90.0 |

Its highest X-ray peaks from 2θ = 3.1° to 70°, simulated for a wavelength of 1.5406 Å and lines 0.12° wide, each given by the reflection that adds the most at its top, and how far the learned potential's own cell would shift that
| h k l | d (Å) | 2θ (°) | Peak's height (highest = 100) | Shift in 2θ (°) |
| --- | --- | --- | --- | --- |
| 1 0 −1 | 7.537 | 11.73 | 100 | −0.20 |
| 0 1 1 | 5.741 | 15.42 | 78 | −0.15 |
| 1 0 −3 | 3.754 | 23.68 | 45 | −0.30 |
| 2 1 −1 | 3.464 | 25.70 | 51 | −0.37 |
| 2 1 0 | 3.280 | 27.16 | 27 | −0.32 |
| 1 2 −1 | 3.116 | 28.63 | 32 | −0.35 |

Mean square displacements in S173 at 300 K, in the learned potential (Å²)
| B | F | Na | Sb |
| --- | --- | --- | --- |
| 0.0328 | 0.0500 | 0.0393 | 0.0239 |

Limits and warnings
Texture, absorption, anomalous scattering and diffuse scattering are left out.
Neutrons are strongly absorbed by natural B, and that absorption is left out.
With the force constants interpolated between the supercell's own wave vectors, S173 has imaginary modes down to 0.18i THz, which are left out of any sum that meets them. At q = (−1/8, 0, 0) in the conventional cell's reciprocal axes, interpolation gives 0.18i THz, and a supercell that holds that wave vector gives 0.26 THz. So that mode is an artefact of the interpolation.
In S173 55% of the rms force at 300 K isn't harmonic, so its values at that temperature and above are rough.
For Na in S173 41% of the rms force isn't harmonic at 100 K, so that element's motion is rough from there.
No separate long-range electric term is added to the phonons, so the splitting of longitudinal from transverse optical modes is missing at Γ and rough near it.
